# A search for the whole electrode reaction for F1-1: Na9CaCu9Hg6Pd2Br36

Its self-consistent runs, the preliminary ones and those for corrections included. Energies and band edges depend on the cutoff and k-points, and different programs and functionals share no zero
| Program | Functional | Cutoff (eV) | Cell | Å³/atom | k-points | Energy (eV) | Pressure (GPa) | Largest force (eV/Å) |
| --- | --- | --- | --- | --- | --- | --- | --- | --- |
| VASP | r2scan+rvv10 (spin) | 500 | Br4Cu3 | 24.373 | 6 | −86.81515 |  | 0.0419 |
| VASP | r2scan+rvv10 | 600 | Br4Cu3 | 23.673 | 8 | −86.79821 | 0.002 | 0.0011 |
| VASP | r2scan+rvv10 (spin) | 500 | Br4Cu3 | 23.673 | 10 | −86.76819 |  | 0.0186 |
| VASP | r2scan+rvv10 | 500 | Br4Cu3 | 23.673 | 10 | −86.76499 |  | 0.0056 |
| VASP | r2scan+rvv10 (spin) | 500 | Br4Cu3 | 23.673 | 18 | −86.76785 |  | 0.0176 |
| VASP | r2scan+rvv10 (spin) | 500 | Br8Cu6 | 23.673 | 13 | −173.54582 |  | 0.0093 |
| VASP | r2scan+rvv10 | 500 | Br4Cu3 | 23.673 | 14 | −86.76822 |  | 0.0040 |
| VASP | r2scan+rvv10 (spin) | 600 | Br4Cu3 | 23.673 | 20 | −86.77556 | 0.049 | 0.0066 |
| VASP | r2scan+rvv10 (spin) | 600 | Br4Cu3 | 23.673 | 20 | −86.77556 | 0.066 | 0.0067 |
| VASP | r2scan+rvv10 (spin) | 500 | Hg2Br4 | 34.572 | 9 | −152.83681 |  | 0.0221 |
| VASP | r2scan+rvv10 | 600 | Hg2Br4 | 32.119 | 7 | −152.87808 | 0.015 | 0.0023 |
| VASP | r2scan+rvv10 | 600 | Hg2Br4 | 32.093 | 7 | −152.87812 | 0.001 | 0.0008 |
| VASP | r2scan+rvv10 | 600 | Hg2Br4 | 32.093 | 32 | −152.90248 | −0.039 | 0.0151 |
| VASP | r2scan+rvv10 (spin) | 500 | Na1Br1 | 26.321 | 10 | −19.96829 |  | 0.0000 |
| VASP | r2scan+rvv10 | 600 | Na1Br1 | 25.461 | 8 | −19.97009 | 0.025 | 0.0000 |
| VASP | r2scan+rvv10 | 600 | Na1Br1 | 25.461 | 20 | −19.97332 | 0.043 | 0.0000 |
| VASP | r2scan+rvv10 (spin) | 500 | Pd4Br8 | 29.590 | 8 | −193.35502 |  | 0.1436 |
| VASP | r2scan+rvv10 | 600 | Pd4Br8 | 26.268 | 6 | −193.61720 | −0.023 | 0.0085 |
| VASP | r2scan+rvv10 | 600 | Pd4Br8 | 25.935 | 6 | −193.64694 | 0.055 | 0.0117 |
| VASP | r2scan+rvv10 | 600 | Pd4Br8 | 25.935 | 24 | −193.62685 | 0.113 | 0.0364 |
| VASP | r2scan+rvv10 (spin) | 500 | Hg3Pd5 | 16.907 | 14 | −253.15297 |  | 0.0484 |
| VASP | r2scan+rvv10 | 600 | Hg3Pd5 | 16.620 | 16 | −253.24622 | 0.018 | 0.0045 |
| VASP | r2scan+rvv10 (spin) | 500 | Hg3Pd5 | 16.620 | 39 | −253.19622 |  | 0.0222 |
| VASP | r2scan+rvv10 | 500 | Hg3Pd5 | 16.620 | 39 | −253.19622 |  | 0.0191 |
| VASP | r2scan+rvv10 | 600 | Hg3Pd5 | 16.620 | 64 | −253.26907 | −0.194 | 0.0175 |
| VASP | r2scan+rvv10 (spin) | 500 | Na6Ca1Br8 | 28.276 | 3 | −164.50874 |  | 0.0333 |
| VASP | r2scan+rvv10 | 600 | Na6Ca1Br8 | 27.272 | 3 | −164.52958 | 0.038 | 0.0033 |
| VASP | r2scan+rvv10 | 600 | Na6Ca1Br8 | 27.272 | 8 | −164.55187 | 0.036 | 0.0058 |
| VASP | r2scan+rvv10 (spin) | 500 | Hg2Pd1 | 22.396 | 15 | −118.90631 |  | 0.0000 |
| VASP | r2scan+rvv10 | 600 | Hg2Pd1 | 21.923 | 24 | −118.97162 | 0.077 | 0.0000 |
| VASP | r2scan+rvv10 (spin) | 500 | Hg2Pd1 | 21.923 | 48 | −118.90945 |  | 0.0000 |
| VASP | r2scan+rvv10 | 500 | Hg2Pd1 | 21.923 | 48 | −118.90946 |  | 0.0000 |
| VASP | r2scan+rvv10 | 600 | Hg2Pd1 | 21.923 | 165 | −118.96163 | −0.407 | 0.0000 |
| VASP | r2scan+rvv10 (spin) | 500 | Hg4Pd1 | 24.999 | 7 | −216.32590 |  | 0.0000 |
| VASP | r2scan+rvv10 | 600 | Hg4Pd1 | 24.502 | 8 | −216.33193 | 0.055 | 0.0000 |
| VASP | r2scan+rvv10 (spin) | 500 | Hg4Pd1 | 24.502 | 16 | −216.38671 |  | 0.0000 |
| VASP | r2scan+rvv10 | 500 | Hg4Pd1 | 24.502 | 16 | −216.38671 |  | 0.0000 |
| VASP | r2scan+rvv10 | 600 | Hg4Pd1 | 24.502 | 29 | −216.40938 | −0.596 | 0.0000 |
| VASP | r2scan+rvv10 (spin) | 500 | Cu1 | 11.454 | 20 | −10.59247 |  | 0.0000 |
| VASP | r2scan+rvv10 | 600 | Cu1 | 11.268 | 72 | −10.54407 | −0.086 | 0.0000 |
| VASP | r2scan+rvv10 (spin) | 500 | Cu1 | 11.268 | 120 | −10.55269 |  | 0.0000 |
| VASP | r2scan+rvv10 | 500 | Cu1 | 11.268 | 120 | −10.55269 |  | 0.0000 |
| VASP | r2scan+rvv10 | 600 | Cu1 | 11.268 | 286 | −10.54507 | 0.047 | 0.0000 |
